# Phonons of S1 in DFT: V3Sn5ClO12

Calculated with VASP (r²SCAN+rVV10) and phonopy.

## The displacements

| Run | Atom | Displacement (Å) | Energy above the undisplaced cell (meV) | Restoring force over displacement (eV/Å²) | Electronic steps |
| --- | --- | --- | --- | --- | --- |
| 1 | O 1 | −0.0110 −0.0167 −0.0000 | 2.58 | 10.275 | 32 |
| 2 | O 1 | −0.0148 0.0135 0.0000 | 2.26 | 11.070 | 32 |
| 3 | O 1 | 0.0024 0.0036 −0.0195 | 3.26 | 19.844 | 31 |
| 4 | O 3 | −0.0110 −0.0167 −0.0000 | 2.08 | 11.292 | 30 |
| 5 | O 3 | −0.0148 0.0135 0.0000 | 2.30 | 10.412 | 31 |
| 6 | O 3 | 0.0024 0.0036 −0.0195 | 1.20 | 14.988 | 31 |
| 7 | O 5 | −0.0110 −0.0167 −0.0000 | 5.01 | 17.576 | 31 |
| 8 | O 5 | −0.0148 0.0135 0.0000 | 2.23 | 16.604 | 32 |
| 9 | O 5 | 0.0024 0.0036 −0.0195 | 1.19 | 9.179 | 29 |
| 10 | O 7 | −0.0110 −0.0167 −0.0000 | 3.19 | 15.500 | 32 |
| 11 | O 7 | −0.0148 0.0135 0.0000 | 2.59 | 12.618 | 31 |
| 12 | O 7 | 0.0024 0.0036 −0.0195 | 3.17 | 13.112 | 32 |
| 13 | O 9 | −0.0110 −0.0167 −0.0000 | 2.58 | 13.310 | 31 |
| 14 | O 9 | −0.0148 0.0135 0.0000 | 1.63 | 10.184 | 31 |
| 15 | O 9 | 0.0024 0.0036 −0.0195 | 2.90 | 10.284 | 31 |
| 16 | O 11 | −0.0110 −0.0167 −0.0000 | 2.94 | 13.998 | 30 |
| 17 | O 11 | −0.0148 0.0135 0.0000 | 3.18 | 16.345 | 32 |
| 18 | O 11 | 0.0024 0.0036 −0.0195 | 3.37 | 16.526 | 31 |
| 19 | O 13 | −0.0110 −0.0167 −0.0000 | 1.50 | 7.677 | 29 |
| 20 | O 13 | −0.0148 0.0135 0.0000 | 1.23 | 7.738 | 32 |
| 21 | O 13 | 0.0024 0.0036 −0.0195 | 2.05 | 10.258 | 30 |
| 22 | O 15 | −0.0110 −0.0167 −0.0000 | 2.91 | 14.400 | 30 |
| 23 | O 15 | −0.0148 0.0135 0.0000 | 2.87 | 14.519 | 31 |
| 24 | O 15 | 0.0024 0.0036 −0.0195 | 1.97 | 12.634 | 31 |
| 25 | O 17 | −0.0110 −0.0167 −0.0000 | 1.87 | 14.862 | 32 |
| 26 | O 17 | −0.0148 0.0135 0.0000 | 3.33 | 12.175 | 32 |
| 27 | O 17 | 0.0024 0.0036 −0.0195 | 2.37 | 10.915 | 31 |
| 28 | O 19 | −0.0110 −0.0167 −0.0000 | 1.11 | 7.874 | 31 |
| 29 | O 19 | −0.0148 0.0135 0.0000 | 1.73 | 10.340 | 30 |
| 30 | O 19 | 0.0024 0.0036 −0.0195 | 4.50 | 17.633 | 32 |
| 31 | O 21 | −0.0110 −0.0167 −0.0000 | 1.52 | 11.602 | 32 |
| 32 | O 21 | −0.0148 0.0135 0.0000 | 3.41 | 12.911 | 33 |
| 33 | O 21 | 0.0024 0.0036 −0.0195 | 2.07 | 13.325 | 32 |
| 34 | O 23 | −0.0110 −0.0167 −0.0000 | 2.83 | 13.614 | 35 |
| 35 | O 23 | −0.0148 0.0135 0.0000 | 2.94 | 12.108 | 31 |
| 36 | O 23 | 0.0024 0.0036 −0.0195 | 2.04 | 13.988 | 31 |
| 37 | O 25 | −0.0110 −0.0167 −0.0000 | 1.92 | 9.412 | 31 |
| 38 | O 25 | −0.0148 0.0135 0.0000 | 1.76 | 11.252 | 32 |
| 39 | O 25 | 0.0024 0.0036 −0.0195 | 2.13 | 15.497 | 31 |
| 40 | O 27 | −0.0110 −0.0167 −0.0000 | 2.11 | 9.145 | 31 |
| 41 | O 27 | −0.0148 0.0135 0.0000 | 1.72 | 9.734 | 33 |
| 42 | O 27 | 0.0024 0.0036 −0.0195 | 0.08 | 11.111 | 34 |
| 43 | O 29 | −0.0110 −0.0167 −0.0000 | 5.14 | 18.581 | 31 |
| 44 | O 29 | −0.0148 0.0135 0.0000 | 2.13 | 16.646 | 31 |
| 45 | O 29 | 0.0024 0.0036 −0.0195 | 0.86 | 8.446 | 32 |
| 46 | O 31 | −0.0110 −0.0167 −0.0000 | 4.40 | 13.412 | 33 |
| 47 | O 31 | −0.0148 0.0135 0.0000 | 1.23 | 13.260 | 32 |
| 48 | O 31 | 0.0024 0.0036 −0.0195 | 1.58 | 9.466 | 33 |
| 49 | O 33 | −0.0110 −0.0167 −0.0000 | 2.53 | 10.249 | 32 |
| 50 | O 33 | −0.0148 0.0135 0.0000 | 2.64 | 12.610 | 31 |
| 51 | O 33 | 0.0024 0.0036 −0.0195 | 2.97 | 10.603 | 32 |
| 52 | O 35 | −0.0110 −0.0167 −0.0000 | 1.96 | 13.488 | 31 |
| 53 | O 35 | −0.0148 0.0135 0.0000 | 2.04 | 9.317 | 32 |
| 54 | O 35 | 0.0024 0.0036 −0.0195 | 3.11 | 11.527 | 30 |
| 55 | O 37 | −0.0110 −0.0167 −0.0000 | 2.81 | 12.797 | 32 |
| 56 | O 37 | −0.0148 0.0135 0.0000 | 2.26 | 11.774 | 34 |
| 57 | O 37 | 0.0024 0.0036 −0.0195 | 2.73 | 12.732 | 32 |
| 58 | O 39 | −0.0110 −0.0167 −0.0000 | 2.89 | 13.597 | 32 |
| 59 | O 39 | −0.0148 0.0135 0.0000 | 2.74 | 15.400 | 32 |
| 60 | O 39 | 0.0024 0.0036 −0.0195 | 1.90 | 13.300 | 31 |
| 61 | O 41 | −0.0110 −0.0167 −0.0000 | 1.61 | 14.830 | 33 |
| 62 | O 41 | −0.0148 0.0135 0.0000 | 4.26 | 16.773 | 32 |
| 63 | O 41 | 0.0024 0.0036 −0.0195 | 2.65 | 9.951 | 32 |
| 64 | O 43 | −0.0110 −0.0167 −0.0000 | 2.01 | 8.347 | 32 |
| 65 | O 43 | −0.0148 0.0135 0.0000 | 2.96 | 9.027 | 32 |
| 66 | O 43 | 0.0024 0.0036 −0.0195 | 5.26 | 18.958 | 30 |
| 67 | O 45 | −0.0110 −0.0167 −0.0000 | 1.52 | 11.060 | 32 |
| 68 | O 45 | −0.0148 0.0135 0.0000 | 1.89 | 10.584 | 32 |
| 69 | O 45 | 0.0024 0.0036 −0.0195 | 1.12 | 12.106 | 35 |
| 70 | O 47 | −0.0110 −0.0167 −0.0000 | 1.10 | 9.718 | 32 |
| 71 | O 47 | −0.0148 0.0135 0.0000 | 2.79 | 15.628 | 32 |
| 72 | O 47 | 0.0024 0.0036 −0.0195 | 2.12 | 13.670 | 31 |
| 73 | Cl 49 | −0.0110 −0.0167 −0.0000 | 1.29 | 7.033 | 30 |
| 74 | Cl 49 | −0.0148 0.0135 0.0000 | 1.52 | 6.893 | 32 |
| 75 | Cl 49 | 0.0024 0.0036 −0.0195 | 0.53 | 1.933 | 32 |
| 76 | Cl 51 | −0.0110 −0.0167 −0.0000 | 0.92 | 6.937 | 32 |
| 77 | Cl 51 | −0.0148 0.0135 0.0000 | 1.60 | 5.673 | 30 |
| 78 | Cl 51 | 0.0024 0.0036 −0.0195 | 0.73 | 1.945 | 31 |
| 79 | V 53 | −0.0110 −0.0167 −0.0000 | 3.69 | 19.633 | 31 |
| 80 | V 53 | −0.0148 0.0135 0.0000 | 4.76 | 21.171 | 32 |
| 81 | V 53 | 0.0024 0.0036 −0.0195 | 3.51 | 16.197 | 31 |
| 82 | V 55 | −0.0110 −0.0167 −0.0000 | 2.15 | 17.571 | 30 |
| 83 | V 55 | −0.0148 0.0135 0.0000 | 4.68 | 21.079 | 31 |
| 84 | V 55 | 0.0024 0.0036 −0.0195 | 3.59 | 17.476 | 31 |
| 85 | V 57 | −0.0110 −0.0167 −0.0000 | 3.94 | 18.138 | 33 |
| 86 | V 57 | −0.0148 0.0135 0.0000 | 3.17 | 18.161 | 31 |
| 87 | V 57 | 0.0024 0.0036 −0.0195 | 3.59 | 16.006 | 31 |
| 88 | V 59 | −0.0110 −0.0167 −0.0000 | 3.61 | 17.666 | 34 |
| 89 | V 59 | −0.0148 0.0135 0.0000 | 3.36 | 20.026 | 31 |
| 90 | V 59 | 0.0024 0.0036 −0.0195 | 3.71 | 15.719 | 32 |
| 91 | V 61 | −0.0110 −0.0167 −0.0000 | 3.88 | 17.651 | 32 |
| 92 | V 61 | −0.0148 0.0135 0.0000 | 4.13 | 19.417 | 31 |
| 93 | V 61 | 0.0024 0.0036 −0.0195 | 3.79 | 17.130 | 31 |
| 94 | V 63 | −0.0110 −0.0167 −0.0000 | 4.51 | 20.041 | 31 |
| 95 | V 63 | −0.0148 0.0135 0.0000 | 3.27 | 18.056 | 32 |
| 96 | V 63 | 0.0024 0.0036 −0.0195 | 3.45 | 19.193 | 32 |
| 97 | Sn 65 | −0.0110 −0.0167 −0.0000 | 3.06 | 9.256 | 30 |
| 98 | Sn 65 | −0.0148 0.0135 0.0000 | 1.03 | 9.026 | 32 |
| 99 | Sn 65 | 0.0024 0.0036 −0.0195 | 1.03 | 5.585 | 31 |
| 100 | Sn 67 | −0.0110 −0.0167 −0.0000 | 4.75 | 26.230 | 31 |
| 101 | Sn 67 | −0.0148 0.0135 0.0000 | 6.09 | 28.701 | 33 |
| 102 | Sn 67 | 0.0024 0.0036 −0.0195 | 4.93 | 21.889 | 31 |
| 103 | Sn 69 | −0.0110 −0.0167 −0.0000 | 4.47 | 20.493 | 31 |
| 104 | Sn 69 | −0.0148 0.0135 0.0000 | 5.50 | 28.117 | 31 |
| 105 | Sn 69 | 0.0024 0.0036 −0.0195 | 4.46 | 24.434 | 32 |
| 106 | Sn 71 | −0.0110 −0.0167 −0.0000 | 1.14 | 9.544 | 33 |
| 107 | Sn 71 | −0.0148 0.0135 0.0000 | 2.03 | 8.002 | 31 |
| 108 | Sn 71 | 0.0024 0.0036 −0.0195 | 2.84 | 7.570 | 30 |
| 109 | Sn 73 | −0.0110 −0.0167 −0.0000 | 4.62 | 25.886 | 32 |
| 110 | Sn 73 | −0.0148 0.0135 0.0000 | 5.85 | 27.299 | 31 |
| 111 | Sn 73 | 0.0024 0.0036 −0.0195 | 4.65 | 21.851 | 32 |
| 112 | Sn 75 | −0.0110 −0.0167 −0.0000 | 2.64 | 7.867 | 29 |
| 113 | Sn 75 | −0.0148 0.0135 0.0000 | 0.89 | 7.762 | 32 |
| 114 | Sn 75 | 0.0024 0.0036 −0.0195 | 0.62 | 4.599 | 31 |
| 115 | Sn 77 | −0.0110 −0.0167 −0.0000 | 4.69 | 22.239 | 31 |
| 116 | Sn 77 | −0.0148 0.0135 0.0000 | 4.21 | 23.422 | 31 |
| 117 | Sn 77 | 0.0024 0.0036 −0.0195 | 3.96 | 20.761 | 31 |
| 118 | Sn 79 | −0.0110 −0.0167 −0.0000 | 4.33 | 24.569 | 32 |
| 119 | Sn 79 | −0.0148 0.0135 0.0000 | 5.85 | 28.014 | 31 |
| 120 | Sn 79 | 0.0024 0.0036 −0.0195 | 4.84 | 22.465 | 32 |
| 121 | Sn 81 | −0.0110 −0.0167 −0.0000 | 1.13 | 9.772 | 30 |
| 122 | Sn 81 | −0.0148 0.0135 0.0000 | 2.28 | 8.496 | 31 |
| 123 | Sn 81 | 0.0024 0.0036 −0.0195 | 2.64 | 5.652 | 32 |
| 124 | Sn 83 | −0.0110 −0.0167 −0.0000 | 3.99 | 19.387 | 31 |
| 125 | Sn 83 | −0.0148 0.0135 0.0000 | 5.34 | 22.725 | 32 |
| 126 | Sn 83 | 0.0024 0.0036 −0.0195 | 4.49 | 21.116 | 32 |
| 127 | O 1 | 0.0110 0.0167 0.0000 | 1.43 | 9.833 | 32 |
| 128 | O 1 | 0.0148 −0.0135 −0.0000 | 2.22 | 11.474 | 30 |
| 129 | O 1 | −0.0024 −0.0036 0.0195 | 4.56 | 19.386 | 29 |
| 130 | O 3 | 0.0110 0.0167 0.0000 | 2.45 | 11.481 | 31 |
| 131 | O 3 | 0.0148 −0.0135 −0.0000 | 1.78 | 10.078 | 31 |
| 132 | O 3 | −0.0024 −0.0036 0.0195 | 4.80 | 15.025 | 32 |
| 133 | O 5 | 0.0110 0.0167 0.0000 | 1.91 | 17.084 | 32 |
| 134 | O 5 | 0.0148 −0.0135 −0.0000 | 4.57 | 17.509 | 31 |
| 135 | O 5 | −0.0024 −0.0036 0.0195 | 2.47 | 9.262 | 31 |
| 136 | O 7 | 0.0110 0.0167 0.0000 | 2.88 | 15.007 | 32 |
| 137 | O 7 | 0.0148 −0.0135 −0.0000 | 2.52 | 13.042 | 32 |
| 138 | O 7 | −0.0024 −0.0036 0.0195 | 1.95 | 12.600 | 32 |
| 139 | O 9 | 0.0110 0.0167 0.0000 | 2.63 | 12.837 | 32 |
| 140 | O 9 | 0.0148 −0.0135 −0.0000 | 2.50 | 10.678 | 31 |
| 141 | O 9 | −0.0024 −0.0036 0.0195 | 1.15 | 10.023 | 32 |
| 142 | O 11 | 0.0110 0.0167 0.0000 | 2.56 | 13.468 | 32 |
| 143 | O 11 | 0.0148 −0.0135 −0.0000 | 3.56 | 17.486 | 30 |
| 144 | O 11 | −0.0024 −0.0036 0.0195 | 3.05 | 15.711 | 32 |
| 145 | O 13 | 0.0110 0.0167 0.0000 | 1.53 | 7.604 | 31 |
| 146 | O 13 | 0.0148 −0.0135 −0.0000 | 1.93 | 8.165 | 31 |
| 147 | O 13 | −0.0024 −0.0036 0.0195 | 2.16 | 10.774 | 30 |
| 148 | O 15 | 0.0110 0.0167 0.0000 | 2.99 | 15.225 | 31 |
| 149 | O 15 | 0.0148 −0.0135 −0.0000 | 2.72 | 13.504 | 32 |
| 150 | O 15 | −0.0024 −0.0036 0.0195 | 3.14 | 13.044 | 32 |
| 151 | O 17 | 0.0110 0.0167 0.0000 | 4.12 | 15.172 | 32 |
| 152 | O 17 | 0.0148 −0.0135 −0.0000 | 1.43 | 11.781 | 33 |
| 153 | O 17 | −0.0024 −0.0036 0.0195 | 2.04 | 11.071 | 30 |
| 154 | O 19 | 0.0110 0.0167 0.0000 | 2.05 | 7.962 | 31 |
| 155 | O 19 | 0.0148 −0.0135 −0.0000 | 2.35 | 10.164 | 30 |
| 156 | O 19 | −0.0024 −0.0036 0.0195 | 2.57 | 17.831 | 31 |
| 157 | O 21 | 0.0110 0.0167 0.0000 | 3.20 | 12.015 | 31 |
| 158 | O 21 | 0.0148 −0.0135 −0.0000 | 1.72 | 12.705 | 31 |
| 159 | O 21 | −0.0024 −0.0036 0.0195 | 3.28 | 13.455 | 30 |
| 160 | O 23 | 0.0110 0.0167 0.0000 | 2.72 | 14.216 | 30 |
| 161 | O 23 | 0.0148 −0.0135 −0.0000 | 1.74 | 11.487 | 30 |
| 162 | O 23 | −0.0024 −0.0036 0.0195 | 3.47 | 13.716 | 30 |
| 163 | O 25 | 0.0110 0.0167 0.0000 | 1.78 | 9.159 | 31 |
| 164 | O 25 | 0.0148 −0.0135 −0.0000 | 2.83 | 11.608 | 32 |
| 165 | O 25 | −0.0024 −0.0036 0.0195 | 4.09 | 15.697 | 32 |
| 166 | O 27 | 0.0110 0.0167 0.0000 | 1.58 | 9.420 | 32 |
| 167 | O 27 | 0.0148 −0.0135 −0.0000 | 2.05 | 9.325 | 32 |
| 168 | O 27 | −0.0024 −0.0036 0.0195 | 4.35 | 11.041 | 30 |
| 169 | O 29 | 0.0110 0.0167 0.0000 | 2.17 | 18.025 | 32 |
| 170 | O 29 | 0.0148 −0.0135 −0.0000 | 4.72 | 17.668 | 31 |
| 171 | O 29 | −0.0024 −0.0036 0.0195 | 2.48 | 8.421 | 30 |
| 172 | O 31 | 0.0110 0.0167 0.0000 | 0.85 | 12.875 | 32 |
| 173 | O 31 | 0.0148 −0.0135 −0.0000 | 4.07 | 13.212 | 32 |
| 174 | O 31 | −0.0024 −0.0036 0.0195 | 2.11 | 8.983 | 30 |
| 175 | O 33 | 0.0110 0.0167 0.0000 | 1.48 | 10.098 | 32 |
| 176 | O 33 | 0.0148 −0.0135 −0.0000 | 2.54 | 13.342 | 31 |
| 177 | O 33 | −0.0024 −0.0036 0.0195 | 1.25 | 10.485 | 32 |
| 178 | O 35 | 0.0110 0.0167 0.0000 | 3.20 | 12.648 | 30 |
| 179 | O 35 | 0.0148 −0.0135 −0.0000 | 1.78 | 9.867 | 30 |
| 180 | O 35 | −0.0024 −0.0036 0.0195 | 1.38 | 11.239 | 32 |
| 181 | O 37 | 0.0110 0.0167 0.0000 | 2.23 | 12.463 | 31 |
| 182 | O 37 | 0.0148 −0.0135 −0.0000 | 2.52 | 12.201 | 31 |
| 183 | O 37 | −0.0024 −0.0036 0.0195 | 2.45 | 13.262 | 32 |
| 184 | O 39 | 0.0110 0.0167 0.0000 | 2.68 | 14.377 | 32 |
| 185 | O 39 | 0.0148 −0.0135 −0.0000 | 3.17 | 14.204 | 32 |
| 186 | O 39 | −0.0024 −0.0036 0.0195 | 3.49 | 13.733 | 31 |
| 187 | O 41 | 0.0110 0.0167 0.0000 | 4.35 | 15.044 | 31 |
| 188 | O 41 | 0.0148 −0.0135 −0.0000 | 2.25 | 15.891 | 32 |
| 189 | O 41 | −0.0024 −0.0036 0.0195 | 1.33 | 9.956 | 32 |
| 190 | O 43 | 0.0110 0.0167 0.0000 | 1.32 | 8.365 | 30 |
| 191 | O 43 | 0.0148 −0.0135 −0.0000 | 0.62 | 8.990 | 32 |
| 192 | O 43 | −0.0024 −0.0036 0.0195 | 2.32 | 19.071 | 31 |
| 193 | O 45 | 0.0110 0.0167 0.0000 | 2.97 | 11.428 | 30 |
| 194 | O 45 | 0.0148 −0.0135 −0.0000 | 2.29 | 10.444 | 31 |
| 195 | O 45 | −0.0024 −0.0036 0.0195 | 3.76 | 12.371 | 32 |
| 196 | O 47 | 0.0110 0.0167 0.0000 | 2.76 | 9.895 | 31 |
| 197 | O 47 | 0.0148 −0.0135 −0.0000 | 3.24 | 14.643 | 31 |
| 198 | O 47 | −0.0024 −0.0036 0.0195 | 3.25 | 13.247 | 32 |
| 199 | Cl 49 | 0.0110 0.0167 0.0000 | 1.56 | 7.269 | 31 |
| 200 | Cl 49 | 0.0148 −0.0135 −0.0000 | 1.19 | 6.764 | 32 |
| 201 | Cl 49 | −0.0024 −0.0036 0.0195 | 0.22 | 1.940 | 30 |
| 202 | Cl 51 | 0.0110 0.0167 0.0000 | 1.82 | 6.825 | 31 |
| 203 | Cl 51 | 0.0148 −0.0135 −0.0000 | 0.66 | 5.736 | 31 |
| 204 | Cl 51 | −0.0024 −0.0036 0.0195 | 0.04 | 2.035 | 31 |
| 205 | V 53 | 0.0110 0.0167 0.0000 | 4.20 | 19.897 | 31 |
| 206 | V 53 | 0.0148 −0.0135 −0.0000 | 3.69 | 21.162 | 31 |
| 207 | V 53 | −0.0024 −0.0036 0.0195 | 3.03 | 16.528 | 32 |
| 208 | V 55 | 0.0110 0.0167 0.0000 | 4.98 | 18.088 | 32 |
| 209 | V 55 | 0.0148 −0.0135 −0.0000 | 3.69 | 20.892 | 30 |
| 210 | V 55 | −0.0024 −0.0036 0.0195 | 3.47 | 17.786 | 32 |
| 211 | V 57 | 0.0110 0.0167 0.0000 | 3.26 | 17.766 | 32 |
| 212 | V 57 | 0.0148 −0.0135 −0.0000 | 3.99 | 17.838 | 31 |
| 213 | V 57 | −0.0024 −0.0036 0.0195 | 2.68 | 15.513 | 32 |
| 214 | V 59 | 0.0110 0.0167 0.0000 | 3.42 | 17.621 | 30 |
| 215 | V 59 | 0.0148 −0.0135 −0.0000 | 4.57 | 19.705 | 31 |
| 216 | V 59 | −0.0024 −0.0036 0.0195 | 2.53 | 15.570 | 32 |
| 217 | V 61 | 0.0110 0.0167 0.0000 | 3.21 | 17.950 | 31 |
| 218 | V 61 | 0.0148 −0.0135 −0.0000 | 3.65 | 19.588 | 32 |
| 219 | V 61 | −0.0024 −0.0036 0.0195 | 2.95 | 16.659 | 32 |
| 220 | V 63 | 0.0110 0.0167 0.0000 | 3.48 | 19.926 | 30 |
| 221 | V 63 | 0.0148 −0.0135 −0.0000 | 3.84 | 17.646 | 31 |
| 222 | V 63 | −0.0024 −0.0036 0.0195 | 4.19 | 19.111 | 32 |
| 223 | Sn 65 | 0.0110 0.0167 0.0000 | 0.78 | 9.913 | 31 |
| 224 | Sn 65 | 0.0148 −0.0135 −0.0000 | 2.51 | 8.691 | 32 |
| 225 | Sn 65 | −0.0024 −0.0036 0.0195 | 1.10 | 5.239 | 32 |
| 226 | Sn 67 | 0.0110 0.0167 0.0000 | 5.70 | 26.214 | 30 |
| 227 | Sn 67 | 0.0148 −0.0135 −0.0000 | 5.33 | 28.581 | 33 |
| 228 | Sn 67 | −0.0024 −0.0036 0.0195 | 3.76 | 21.530 | 33 |
| 229 | Sn 69 | 0.0110 0.0167 0.0000 | 3.68 | 20.352 | 32 |
| 230 | Sn 69 | 0.0148 −0.0135 −0.0000 | 5.68 | 27.948 | 32 |
| 231 | Sn 69 | −0.0024 −0.0036 0.0195 | 5.47 | 25.251 | 29 |
| 233 | Sn 71 | 0.0148 −0.0135 −0.0000 | 1.18 | 8.150 | 32 |
| 234 | Sn 71 | −0.0024 −0.0036 0.0195 | 0.30 | 8.263 | 31 |
| 235 | Sn 73 | 0.0110 0.0167 0.0000 | 5.71 | 25.950 | 31 |
| 236 | Sn 73 | 0.0148 −0.0135 −0.0000 | 5.07 | 27.640 | 32 |
| 237 | Sn 73 | −0.0024 −0.0036 0.0195 | 4.18 | 22.459 | 33 |
| 238 | Sn 75 | 0.0110 0.0167 0.0000 | 0.62 | 8.459 | 31 |
| 239 | Sn 75 | 0.0148 −0.0135 −0.0000 | 2.11 | 7.273 | 31 |
| 240 | Sn 75 | −0.0024 −0.0036 0.0195 | 1.22 | 4.772 | 30 |
| 241 | Sn 77 | 0.0110 0.0167 0.0000 | 4.23 | 22.535 | 32 |
| 242 | Sn 77 | 0.0148 −0.0135 −0.0000 | 5.22 | 23.877 | 30 |
| 243 | Sn 77 | −0.0024 −0.0036 0.0195 | 4.38 | 21.008 | 30 |
| 244 | Sn 79 | 0.0110 0.0167 0.0000 | 5.45 | 24.457 | 31 |
| 245 | Sn 79 | 0.0148 −0.0135 −0.0000 | 5.27 | 27.759 | 33 |
| 246 | Sn 79 | −0.0024 −0.0036 0.0195 | 3.99 | 21.956 | 32 |
| 247 | Sn 81 | 0.0110 0.0167 0.0000 | 2.66 | 9.161 | 30 |
| 248 | Sn 81 | 0.0148 −0.0135 −0.0000 | 1.13 | 8.668 | 32 |
| 249 | Sn 81 | −0.0024 −0.0036 0.0195 | −0.30 | 6.157 | 31 |
| 250 | Sn 83 | 0.0110 0.0167 0.0000 | 3.74 | 19.302 | 33 |
| 251 | Sn 83 | 0.0148 −0.0135 −0.0000 | 3.78 | 23.113 | 30 |
| 252 | Sn 83 | −0.0024 −0.0036 0.0195 | 3.92 | 20.991 | 31 |

## The run that the report quotes

```
DAV:  23    -0.114464106941E+04   -0.18721E-03   -0.12910E-03 50115   0.266E-01    0.906E-02
DAV:  24    -0.114464121073E+04   -0.14131E-03   -0.62307E-04 49950   0.147E-01    0.692E-02
DAV:  25    -0.114464125264E+04   -0.41914E-04   -0.28557E-04 42150   0.992E-02    0.523E-02
DAV:  26    -0.114464129314E+04   -0.40500E-04   -0.14117E-04 39465   0.865E-02    0.362E-02
DAV:  27    -0.114464130849E+04   -0.15343E-04   -0.90497E-05 33630   0.679E-02    0.221E-02
DAV:  28    -0.114464131896E+04   -0.10478E-04   -0.58515E-05 39900   0.398E-02    0.176E-02
DAV:  29    -0.114464132100E+04   -0.20405E-05   -0.22918E-05 28800   0.299E-02
   1 F= -.11446413E+04 E0= -.11446064E+04  d E =-.697678E-01  mag=    20.6830
```

```
  FREE ENERGIE OF THE ION-ELECTRON SYSTEM (eV)
  ---------------------------------------------------
  free  energy   TOTEN  =     -1144.64132100 eV

  energy  without entropy=    -1144.57155322  energy(sigma->0) =    -1144.60643711
 POSITION                                       TOTAL-FORCE (eV/Angst)
 -----------------------------------------------------------------------------------
     -7.37242      5.54204     -9.64466         0.024048      0.087097      0.137256
     -5.81869     -1.56101     -9.66044         0.017255      0.016985     -0.023412
     -2.61977     -0.45172     -2.52302         0.003091     -0.011701     -0.097221
     -8.84933     -0.44827     -2.52109         0.003305     -0.018247     -0.100162
     -7.31064      4.23608     -4.39971         0.006737      0.086252     -0.021145
     -5.75691     -2.86697     -4.41550         0.004416      0.084756     -0.018318
     -7.43088      4.59101     -7.26157         0.008995      0.008830      0.017886
     -5.87714     -2.51203     -7.27735         0.004701      0.002683      0.029690
     -1.03427     -0.97400     -0.37008        -0.013184      0.012738      0.034168
     -7.26384     -0.97055     -0.36816        -0.016399      0.006063      0.040170
     -1.19344     -1.12685    -12.04912         0.020410     -0.023884      0.037817
     -2.74718      5.97620    -12.03333        -0.000079      0.006687      0.010491
     -4.14573     -5.58075     -0.72178        -0.008571     -0.003145     -0.006421
     -5.69947      1.52230     -0.70600        -0.009654      0.002610     -0.000455
     -7.27404      1.81970     -3.18542         0.005769      0.005671     -0.040620
     -1.04448      1.81625     -3.18734         0.001964      0.004693     -0.034856
     -8.93836      3.74149    -10.70755        -0.032054     -0.094562      0.042704
     -2.70880      3.73803    -10.70947         0.002054     -0.060360      0.003307
     -4.13903     -4.72548     -5.74578        -0.024668     -0.008643      0.036799
     -5.69277      2.37756     -5.72999        -0.025183     -0.007510      0.035436
     -8.92276      2.73770     -8.32854         0.008381     -0.044058     -0.033669
     -2.69320      2.73425     -8.33047         0.004735     -0.047407     -0.029018
     -4.26947     -2.91152     -2.06952         0.022037     -0.009307     -0.038688
     -5.82321      4.19153     -2.05374         0.022521     -0.005754     -0.035876
     -2.70315     -1.64028     -9.71477        -0.008657      0.013456     -0.032996
     -4.25689      5.46277     -9.69899        -0.027672      0.015998     -0.030398
     -7.29911      6.62014     -2.42032         0.002329      0.008973     -0.113166
     -5.74537     -0.48290     -2.43611         0.004371      0.014374     -0.116180
     -2.62164     -2.82298     -4.29217        -0.004676      0.087399     -0.029677
     -4.17538      4.28006     -4.27639        -0.003999      0.085876     -0.027641
     -2.60997     -2.55093     -7.25842         0.001612      0.096140      0.003294
     -4.16371      4.55212     -7.24263        -0.003732      0.096478      0.005322
     -4.18878     -0.93005     -0.35234         0.027497      0.024663      0.037668
    -10.41834     -0.92659     -0.35041         0.021983      0.018099      0.037731
     -5.73078      6.04127    -12.09956        -0.053762     -0.059363      0.056188
     -4.17705     -1.06178    -12.11535        -0.021692     -0.044568      0.043282
     -8.86829      1.41421     -0.83581        -0.000420      0.069233      0.126698
     -2.63873      1.41075     -0.83773         0.000670      0.013219      0.016032
    -10.43960      1.84159     -3.16483        -0.009351      0.013171     -0.046511
     -4.21004      1.83813     -3.16676        -0.006441      0.015674     -0.042117
     -5.76349      3.67726    -10.93296         0.015313     -0.101917      0.055762
     -4.20976     -3.42579    -10.94875        -0.007883     -0.074931      0.024537
     -8.92378      2.33161     -5.68695         0.061499     -0.018199      0.071415
     -2.69422      2.32815     -5.68887         0.059842     -0.018871      0.072840
     -5.76394      2.84115     -8.36019        -0.037299     -0.007238     -0.067394
     -4.21020     -4.26190     -8.37597        -0.032791     -0.013687     -0.064316
     -8.79425      4.10804     -2.00187        -0.036528     -0.009225     -0.055211
     -7.24052     -2.99501     -2.01766        -0.048472     -0.028163     -0.043837
     -1.09549      0.18686     -7.57960         0.002565     -0.013569      0.004689
     -7.32506      0.19032     -7.57768         0.002346     -0.008284      0.005649
     -4.21577      0.25144     -7.53174         0.005239     -0.028581      0.013491
     -5.76951      7.35449     -7.51596         0.003905     -0.035223      0.009251
     -7.27836      5.05136     -1.11467        -0.002659     -0.071869      0.043582
     -5.72462     -2.05168     -1.13046         0.022271     -0.027541      0.016363
    -10.43580      2.70745     -6.99446        -0.028584     -0.052382     -0.005880
     -4.20624      2.70400     -6.99639        -0.020989     -0.052029     -0.006775
     -7.27320      0.60026     -1.62322        -0.045701      0.054897      0.047492
     -1.04363      0.59680     -1.62515        -0.010699      0.027301      0.031745
     -8.93078      4.69503     -8.72419        -0.074348      0.012386      0.085853
     -2.70121      4.69157     -8.72611        -0.017393      0.015551      0.027834
    -10.43208      0.61418     -1.64135         0.057938      0.041243      0.049623
     -4.20251      0.61073     -1.64328         0.020270      0.006451      0.032240
     -2.70371     -2.32489    -11.57878        -0.010531      0.058331     -0.048162
     -4.25745      4.77815    -11.56299        -0.003709      0.051364     -0.051766
      0.44499      1.66641    -10.33364         0.009155      0.063730     -0.000829
     -5.78457      1.66987    -10.33172         0.014417      0.038014      0.003416
     -4.19279     -4.03143     -3.78956         0.001907     -0.029088      0.034274
     -5.74653      3.07162     -3.77377        -0.004830     -0.031759      0.032252
     -7.34488      4.84095    -11.54042         0.052822      0.018465     -0.540351
     -5.78878     -2.25852    -11.57574         0.014253      0.017190     -0.031063
     -2.62265     -0.75879     -4.68510        -0.008420     -0.040794      0.064801
     -8.85221     -0.75533     -4.68318        -0.007693     -0.038958      0.065582
     -2.62917     -2.06780     -1.19527         0.016722     -0.055699      0.025346
     -8.85874     -2.06434     -1.19334         0.004251     -0.025698      0.010293
     -2.69410      1.60963    -10.36915         0.006845      0.046073     -0.011650
     -8.92367      1.61309    -10.36722         0.005168      0.022027     -0.008525
     -7.33448      2.55645     -6.95366        -0.010998      0.016056      0.000170
     -1.10491      2.55299     -6.95559        -0.010304      0.026493     -0.006650
     -8.85391      3.04270     -3.75283        -0.006604     -0.028611      0.039704
     -2.62435      3.03924     -3.75475        -0.006749     -0.027581      0.026687
     -7.30793      6.31991     -4.63709        -0.001821     -0.046096      0.074861
     -5.75419     -0.78314     -4.65287        -0.002116     -0.045604      0.074286
     -4.24892     -2.09214     -8.47472         0.033685     -0.020377      0.007930
     -5.80265      5.01090     -8.45894         0.078022     -0.022909      0.057049
 -----------------------------------------------------------------------------------
    total drift:                               -0.006655     -0.004790     -0.000795
```

## Frequencies at the wave vectors that the supercell holds, in THz

(0.500, 0.500, 0.000): 2.08 2.21 2.25 2.40 2.44 2.54 2.58 2.65 2.78 3.06 3.19 3.26 3.40 3.46 3.52 3.60 3.72 3.82 3.86 4.13 4.16 4.23 4.30 4.52 4.62 4.66 4.76 4.95 5.10 5.21 5.45 5.60 5.68 5.79 5.83 6.00 6.31 6.34 6.47 6.55 6.78 6.85 6.89 7.01 7.11 7.34 7.56 7.63 7.86 7.91 8.03 8.17 8.24 8.52 8.60 8.70 8.91 8.98 9.20 9.30 9.51 9.71 9.82 9.94 10.05 10.17 10.34 10.51 10.71 10.78 11.00 11.16 11.41 11.44 11.68 11.74 11.86 12.27 12.41 12.52 12.77 12.94 13.07 13.12 13.24 13.30 13.47 13.67 13.81 13.87 14.01 14.18 14.25 14.49 14.69 14.87 14.99 15.02 15.08 15.26 15.40 15.50 15.62 15.80 15.94 16.00 16.08 16.20 16.24 16.49 16.60 16.79 16.99 17.31 17.58 18.09 18.40 18.59 18.86 19.18 19.23 19.88 20.48 20.91 20.99 21.06
